# Local structure and the atoms' vibrations: KRbAgSn3F9, polymorph S274

The nominal charges in KRbAgSn3F9 are K +1, Rb +1, Ag +1, Sn +2 and F -1.

Local structure and the atoms' vibrations of polymorph S274: near contacts, from the learned potential's harmonic phonons
| Pair | Contacts in the primitive cell | Mean length (Å) | Static variance (Å²) | Thermal σ² at 20 K (Å²) | At 300 K | Range of lengths (Å) | Range of σ² at 300 K |
| --- | --- | --- | --- | --- | --- | --- | --- |
| K–F | 16 | 2.766 | 0.0108 | 0.0089 | 0.0349 | 2.644 to 2.940 | 0.0168 to 0.0803 |
| Rb–F | 16 | 2.852 | 0.0091 | 0.0071 | 0.0271 | 2.735 to 3.032 | 0.0145 to 0.0606 |
| Ag–F | 4 | 2.736 | 0.0009 | 0.0086 | 0.0472 | 2.697 to 2.771 | 0.0437 to 0.0504 |
| Sn–F | 22 | 2.066 | 0.0159 | 0.0027 | 0.0050 | 1.972 to 2.346 | 0.0024 to 0.0150 |
| Ag–Sn | 6 | 2.674 | 0.0005 | 0.0020 | 0.0066 | 2.652 to 2.705 | 0.0055 to 0.0084 |

The atoms' vibrations in S274, where β is the reduced partition function ratio for a nominal isotope one unit heavier than the element's mean mass
| Element | Kinetic energy at 300 K (meV) | Mean force constant (N/m) | 1000 ln β per mass unit at 300 K | At 600 K |
| --- | --- | --- | --- | --- |
| F | 44.97 | 100 | 11.97 | 3.15 |
| K | 40.05 | 40 | 1.23 | 0.31 |
| Rb | 39.48 | 48 | 0.31 | 0.08 |
| Ag | 39.56 | 67 | 0.28 | 0.07 |
| Sn | 41.76 | 299 | 0.96 | 0.25 |

Limits and warnings
The motion is harmonic, so the peaks are symmetric. These values have no error bar of their own.
In S274 52% of the rms force at 300 K isn't harmonic, so its values at that temperature and above are rough.
No separate long-range electric term is added to the phonons, so the splitting of longitudinal from transverse optical modes is missing at Γ and rough near it.
A shell ends at the widest gap in its distances that begins within 1.35 times the shortest. For loose contacts a small change of structure can move that end far, so their counts and means can't be compared between polymorphs. The Ag–F contacts stop at 2.771 Å, and the next is at 3.307 Å.

Wall time and hardware
The phonons, the pair distributions and the neutron spectra together, in the learned potential, for S274 (30 atoms in the cell): 57 s on one H100 and 20 CPU cores, both shared with up to five other calculations.
